# More states and competing phases in DFT: Y2V4Cu3O16

DFT here is VASP in r²SCAN+rVV10.

S10, as DFT relaxed it:
P1; a 6.521, b 9.758, c 10.304, α 66.9, β 84.9, γ 73.7
Y 0.173 0.602 0.054
Y 0.722 0.508 0.938
Y 0.665 0.104 0.061
Y 0.225 0.006 0.942
V 0.823 0.314 0.701
V 0.076 0.786 0.300
V 0.279 0.420 0.814
V 0.616 0.696 0.188
V 0.339 0.827 0.694
V 0.535 0.282 0.305
V 0.783 0.917 0.822
V 0.101 0.201 0.180
Cu 0.326 0.266 0.614
Cu 0.475 0.555 0.504
Cu 0.004 0.437 0.388
Cu 0.836 0.777 0.608
Cu 0.950 0.061 0.503
Cu 0.447 0.923 0.354
O 0.077 0.623 0.270
O 0.330 0.755 0.372
O 0.504 0.440 0.147
O 0.635 0.859 0.206
O 0.273 0.558 0.650
O 0.581 0.343 0.622
O 0.797 0.638 0.077
O 0.335 0.324 0.419
O 0.882 0.161 0.861
O 0.813 0.479 0.720
O 0.687 0.548 0.358
O 0.017 0.287 0.577
O 0.517 0.359 0.907
O 0.373 0.749 0.102
O 0.083 0.489 0.913
O 0.248 0.257 0.796
O 0.547 0.110 0.285
O 0.771 0.250 0.380
O 0.008 0.948 0.147
O 0.860 0.255 0.093
O 0.772 0.057 0.660
O 0.095 0.853 0.619
O 0.125 0.360 0.198
O 0.900 0.797 0.424
O 0.390 0.668 0.853
O 0.322 0.989 0.722
O 0.134 0.054 0.349
O 0.531 0.814 0.567
O 0.024 0.856 0.912
O 0.293 0.135 0.077
O 0.587 0.984 0.923
O 0.756 0.758 0.793
Y has 8 O at 2.29–2.44 Å; V has 4 O at 1.66–1.78 Å; Cu has 4 or 5 O at 1.85–2.12 Å.

The relaxation of S10 on the coarser k-mesh, printed by the script:
step   energy/eV  volume/Å³  force/(eV/Å)  pressure/GPa  cycles
   1  -578.39743    582.863        0.2766        -0.827      23
   2  -578.43951    579.557        0.0807        -0.014      14
   3  -578.44049    579.544        0.0726         0.234      15
   4  -578.44524    580.017        0.0332        -0.393      15
   5  -578.43753    578.103        0.0527         0.131      13
   6  -578.44461    578.871        0.0139         0.034      16

VASP's OSZICAR for S10, on the final 4×3×3 k-mesh:
       N       E                     dE             d eps       ncg     rms          rms(c)
DAV:   1     0.934578319940E+04    0.93458E+04   -0.19514E+05 21705   0.203E+03
DAV:   2     0.123202088148E+04   -0.81138E+04   -0.77913E+04 28515   0.107E+03
DAV:   3    -0.499528799870E+03   -0.17315E+04   -0.15935E+04 37995   0.499E+02
DAV:   4    -0.821742332638E+03   -0.32221E+03   -0.30652E+03 40950   0.296E+02
DAV:   5    -0.865466015293E+03   -0.43724E+02   -0.42644E+02 41040   0.954E+01
DAV:   6    -0.872632226416E+03   -0.71662E+01   -0.70419E+01 41040   0.450E+01    0.106E+02
DAV:   7    -0.592875323170E+03    0.27976E+03   -0.17971E+02 36540   0.108E+02    0.805E+01
DAV:   8    -0.581898013422E+03    0.10977E+02   -0.16887E+02 39660   0.878E+01    0.650E+01
DAV:   9    -0.580076780134E+03    0.18212E+01   -0.36015E+01 37800   0.878E+01    0.579E+01
DAV:  10    -0.578042303774E+03    0.20345E+01   -0.62490E+00 39795   0.253E+01    0.268E+01
DAV:  11    -0.579688306620E+03   -0.16460E+01   -0.50494E+00 39015   0.148E+01    0.149E+01
DAV:  12    -0.578600782892E+03    0.10875E+01   -0.14311E+00 39330   0.155E+01    0.858E+00
DAV:  13    -0.578545873624E+03    0.54909E-01   -0.42886E-01 40935   0.373E+00    0.476E+00
DAV:  14    -0.578453254695E+03    0.92619E-01   -0.20249E-01 39720   0.365E+00    0.210E+00
DAV:  15    -0.578449961279E+03    0.32934E-02   -0.78684E-02 38385   0.171E+00    0.724E-01
DAV:  16    -0.578447006592E+03    0.29547E-02   -0.11455E-02 40080   0.814E-01    0.599E-01
DAV:  17    -0.578447845631E+03   -0.83904E-03   -0.81419E-03 39195   0.492E-01    0.403E-01
DAV:  18    -0.578447374866E+03    0.47077E-03   -0.11009E-03 38505   0.306E-01    0.220E-01
DAV:  19    -0.578447382604E+03   -0.77388E-05   -0.11208E-03 37830   0.148E-01    0.128E-01
DAV:  20    -0.578447426878E+03   -0.44274E-04   -0.18333E-04 35070   0.864E-02    0.102E-01
DAV:  21    -0.578447378804E+03    0.48074E-04   -0.78919E-05 25170   0.829E-02    0.343E-02
DAV:  22    -0.578447384938E+03   -0.61346E-05   -0.11830E-04 24675   0.676E-02
   1 F= -.57844738E+03 E0= -.57844738E+03  d E =-.122513E-44  mag=     6.0000

S11, as DFT relaxed it:
P1; a 6.578, b 9.631, c 9.939, α 89.4, β 72.4, γ 73.7
Y 0.707 0.068 0.054
Y 0.311 0.920 0.939
Y 0.198 0.573 0.059
Y 0.812 0.417 0.940
V 0.531 0.611 0.698
V 0.470 0.368 0.306
V 0.445 0.261 0.818
V 0.567 0.729 0.186
V 0.087 0.113 0.688
V 0.974 0.876 0.299
V 0.935 0.761 0.808
V 0.076 0.233 0.180
Cu 0.636 0.920 0.602
Cu 0.238 0.749 0.498
Cu 0.335 0.040 0.355
Cu 0.180 0.455 0.643
Cu 0.774 0.246 0.501
Cu 0.828 0.537 0.357
O 0.490 0.185 0.282
O 0.193 0.884 0.363
O 0.485 0.454 0.150
O 0.322 0.116 0.076
O 0.506 0.330 0.653
O 0.884 0.113 0.619
O 0.594 0.898 0.205
O 0.750 0.978 0.423
O 0.520 0.532 0.856
O 0.510 0.793 0.725
O 0.520 0.665 0.353
O 0.334 0.013 0.564
O 0.638 0.248 0.906
O 0.376 0.741 0.095
O 0.693 0.875 0.917
O 0.429 0.093 0.791
O 0.976 0.695 0.292
O 0.690 0.378 0.369
O 0.995 0.953 0.141
O 0.813 0.611 0.083
O 0.946 0.825 0.639
O 0.305 0.615 0.632
O 0.083 0.406 0.208
O 0.237 0.442 0.435
O 0.031 0.033 0.848
O 0.057 0.298 0.714
O 0.041 0.165 0.344
O 0.766 0.541 0.569
O 0.125 0.751 0.901
O 0.881 0.239 0.094
O 0.195 0.379 0.923
O 0.919 0.588 0.795
Y has 8 O at 2.29–2.44 Å; V has 4 O at 1.65–1.79 Å; Cu has 4 or 5 O at 1.86–2.17 Å.

The relaxation of S11 on the coarser k-mesh, printed by the script:
step   energy/eV  volume/Å³  force/(eV/Å)  pressure/GPa  cycles
   1  -578.31467    577.793        0.2733        -0.839      23
   2  -578.36132    573.371        0.2461        -0.015      16
   3  -578.37733    573.373        0.1024         0.199      15
   4  -578.37741     574.14        0.1511         0.003      15
   5  -578.38493    574.268        0.0588        -0.076      15
   6  -578.38632    574.136        0.0442         0.025      15
   7  -578.38782    573.995        0.0218        -0.036      17

VASP's OSZICAR for S11, on the final 4×3×3 k-mesh:
       N       E                     dE             d eps       ncg     rms          rms(c)
DAV:   1     0.935290830663E+04    0.93529E+04   -0.19527E+05 21765   0.204E+03
DAV:   2     0.122330920468E+04   -0.81296E+04   -0.78081E+04 28500   0.107E+03
DAV:   3    -0.500331166563E+03   -0.17236E+04   -0.15865E+04 37695   0.498E+02
DAV:   4    -0.821558123609E+03   -0.32123E+03   -0.30573E+03 40920   0.298E+02
DAV:   5    -0.864962357622E+03   -0.43404E+02   -0.42325E+02 41040   0.954E+01
DAV:   6    -0.872026659155E+03   -0.70643E+01   -0.69400E+01 41025   0.449E+01    0.106E+02
DAV:   7    -0.592880098360E+03    0.27915E+03   -0.17791E+02 36720   0.108E+02    0.797E+01
DAV:   8    -0.582739494340E+03    0.10141E+02   -0.17017E+02 39675   0.896E+01    0.657E+01
DAV:   9    -0.579849480292E+03    0.28900E+01   -0.38250E+01 37590   0.905E+01    0.585E+01
DAV:  10    -0.577915795456E+03    0.19337E+01   -0.59389E+00 39465   0.222E+01    0.290E+01
DAV:  11    -0.579945399589E+03   -0.20296E+01   -0.59425E+00 39525   0.191E+01    0.159E+01
DAV:  12    -0.578634670008E+03    0.13107E+01   -0.15569E+00 39240   0.162E+01    0.974E+00
DAV:  13    -0.578504915207E+03    0.12975E+00   -0.57427E-01 41025   0.452E+00    0.488E+00
DAV:  14    -0.578401080589E+03    0.10383E+00   -0.20264E-01 39900   0.362E+00    0.244E+00
DAV:  15    -0.578390038182E+03    0.11042E-01   -0.10113E-01 38415   0.214E+00    0.725E-01
DAV:  16    -0.578388558266E+03    0.14799E-02   -0.14396E-02 39705   0.945E-01    0.595E-01
DAV:  17    -0.578388563908E+03   -0.56419E-05   -0.11019E-02 39705   0.842E-01    0.374E-01
DAV:  18    -0.578388280154E+03    0.28375E-03   -0.15391E-03 38700   0.366E-01    0.233E-01
DAV:  19    -0.578388254380E+03    0.25774E-04   -0.12485E-03 37620   0.187E-01    0.151E-01
DAV:  20    -0.578388264007E+03   -0.96263E-05   -0.24778E-04 34875   0.112E-01    0.959E-02
DAV:  21    -0.578388236218E+03    0.27789E-04   -0.26828E-05 18675   0.586E-02    0.466E-02
DAV:  22    -0.578388229902E+03    0.63160E-05   -0.18942E-04 31755   0.686E-02    0.257E-02
DAV:  23    -0.578388229284E+03    0.61809E-06   -0.81246E-06 15390   0.385E-02
   1 F= -.57838823E+03 E0= -.57838823E+03  d E =-.572953E-55  mag=     6.0000

S12, as DFT relaxed it:
P-1; a 4.981, b 9.964, c 12.171, α 103.9, β 91.4, γ 101.0
Y 2i 0.471 0.957 0.136
Y 2i 0.994 0.932 0.634
V 2i 0.126 0.292 0.831
V 2i 0.069 0.200 0.101
V 2i 0.555 0.311 0.330
V 2i 0.581 0.177 0.601
Cu 2i 0.679 0.394 0.021
Cu 2i 0.205 0.508 0.241
Cu 2i 0.169 0.351 0.571
O 2i 0.593 0.636 0.780
O 2i 0.048 0.631 0.872
O 2i 0.965 0.637 0.278
O 2i 0.236 0.909 0.961
O 2i 0.707 0.802 0.999
O 2i 0.607 0.580 0.091
O 2i 0.223 0.136 0.775
O 2i 0.161 0.100 0.190
O 2i 0.827 0.271 0.900
O 2i 0.476 0.657 0.336
O 2i 0.312 0.841 0.721
O 2i 0.727 0.923 0.464
O 2i 0.173 0.791 0.490
O 2i 0.200 0.558 0.600
O 2i 0.702 0.714 0.578
O 2i 0.695 0.085 0.689
Y has 8 O at 2.29–2.47 Å; V has 4 O at 1.65–1.84 Å; Cu has 4 or 5 O at 1.88–2.10 Å.

The relaxation of S12 on the coarser k-mesh, printed by the script:
step   energy/eV  volume/Å³  force/(eV/Å)  pressure/GPa  cycles
   1  -578.22607    578.509        0.2905          -0.8      23
   2  -578.29486    574.048        0.1134        -0.005      16
   3  -578.30165    574.485        0.0424        -0.008      17
   4  -578.30326    574.197        0.0309         0.126      17

VASP's OSZICAR for S12, on the final 5×3×2 k-mesh:
       N       E                     dE             d eps       ncg     rms          rms(c)
DAV:   1     0.934243116636E+04    0.93424E+04   -0.19536E+05 18450   0.203E+03
DAV:   2     0.122314766484E+04   -0.81193E+04   -0.77968E+04 24000   0.107E+03
DAV:   3    -0.500750839576E+03   -0.17239E+04   -0.15866E+04 31860   0.498E+02
DAV:   4    -0.822123982250E+03   -0.32137E+03   -0.30555E+03 34485   0.296E+02
DAV:   5    -0.865829829410E+03   -0.43706E+02   -0.42614E+02 34545   0.952E+01
DAV:   6    -0.872990911147E+03   -0.71611E+01   -0.70332E+01 34560   0.450E+01    0.106E+02
DAV:   7    -0.593268837122E+03    0.27972E+03   -0.17881E+02 31035   0.108E+02    0.805E+01
DAV:   8    -0.581448494752E+03    0.11820E+02   -0.16217E+02 33555   0.869E+01    0.652E+01
DAV:   9    -0.580082053151E+03    0.13664E+01   -0.35133E+01 31845   0.868E+01    0.582E+01
DAV:  10    -0.577977250682E+03    0.21048E+01   -0.69837E+00 33930   0.263E+01    0.245E+01
DAV:  11    -0.579595844331E+03   -0.16186E+01   -0.47190E+00 32745   0.149E+01    0.152E+01
DAV:  12    -0.578595105776E+03    0.10007E+01   -0.11563E+00 33195   0.132E+01    0.959E+00
DAV:  13    -0.578453402181E+03    0.14170E+00   -0.40715E-01 34530   0.408E+00    0.524E+00
DAV:  14    -0.578313035841E+03    0.14037E+00   -0.27764E-01 33870   0.434E+00    0.201E+00
DAV:  15    -0.578312151934E+03    0.88391E-03   -0.86894E-02 32220   0.179E+00    0.743E-01
DAV:  16    -0.578308613121E+03    0.35388E-02   -0.12448E-02 33825   0.100E+00    0.535E-01
DAV:  17    -0.578309346582E+03   -0.73346E-03   -0.97863E-03 33600   0.529E-01    0.377E-01
DAV:  18    -0.578308880783E+03    0.46580E-03   -0.11973E-03 31740   0.328E-01    0.230E-01
DAV:  19    -0.578308946517E+03   -0.65734E-04   -0.12397E-03 32175   0.160E-01    0.138E-01
DAV:  20    -0.578308989299E+03   -0.42782E-04   -0.25589E-04 30960   0.106E-01    0.116E-01
DAV:  21    -0.578308917529E+03    0.71770E-04   -0.44378E-05 17595   0.100E-01    0.511E-02
DAV:  22    -0.578308923300E+03   -0.57708E-05   -0.20639E-04 25440   0.717E-02    0.296E-02
DAV:  23    -0.578308923963E+03   -0.66345E-06   -0.87610E-06 13230   0.335E-02
   1 F= -.57830892E+03 E0= -.57830892E+03  d E =-.828470E-29  mag=     6.0000

S14, as DFT relaxed it:
P-1; a 6.562, b 9.698, c 9.928, α 90.0, β 107.0, γ 108.3
Y 2i 0.447 0.673 0.445
Y 2i 0.062 0.829 0.561
V 2i 0.269 0.140 0.797
V 2i 0.168 0.367 0.189
V 2i 0.183 0.490 0.680
V 2i 0.316 0.013 0.304
Cu 2i 0.383 0.828 0.900
Cu 1a 0.000 0.000 0.000
Cu 2i 0.074 0.703 0.144
Cu 1e 0.500 0.500 0.000
O 2i 0.201 0.552 0.217
O 2i 0.958 0.866 0.137
O 2i 0.221 0.287 0.347
O 2i 0.067 0.633 0.427
O 2i 0.230 0.420 0.843
O 2i 0.629 0.628 0.882
O 2i 0.345 0.845 0.296
O 2i 0.500 0.763 0.076
O 2i 0.259 0.215 0.639
O 2i 0.262 0.961 0.782
O 2i 0.309 0.076 0.134
O 2i 0.083 0.735 0.938
O 2i 0.379 0.497 0.594
O 2i 0.128 0.004 0.400
O 2i 0.441 0.868 0.586
O 2i 0.177 0.659 0.710
Y has 8 O at 2.29–2.45 Å; V has 4 O at 1.66–1.79 Å; Cu has 4 or 5 O at 1.88–2.09 Å.

The relaxation of S14 on the coarser k-mesh, printed by the script:
step   energy/eV  volume/Å³  force/(eV/Å)  pressure/GPa  cycles
   1  -578.24904    574.157        0.2485        -0.806      23
   2  -578.28369    570.312        0.1403        -0.175      14
   3  -578.28896    569.713        0.1602         0.345      15
   4  -578.30259    570.722        0.1018        -0.021      20
   5  -578.30532    570.554          0.02        -0.055      18

VASP's OSZICAR for S14, on the final 4×3×3 k-mesh:
       N       E                     dE             d eps       ncg     rms          rms(c)
DAV:   1     0.930525494790E+04    0.93053E+04   -0.19630E+05 22305   0.204E+03
DAV:   2     0.120630127630E+04   -0.80990E+04   -0.77767E+04 28500   0.107E+03
DAV:   3    -0.502904554803E+03   -0.17092E+04   -0.15708E+04 37845   0.495E+02
DAV:   4    -0.821855350539E+03   -0.31895E+03   -0.30319E+03 40920   0.295E+02
DAV:   5    -0.865290985779E+03   -0.43436E+02   -0.42339E+02 41040   0.950E+01
DAV:   6    -0.872356685633E+03   -0.70657E+01   -0.69393E+01 41040   0.449E+01    0.106E+02
DAV:   7    -0.592676935158E+03    0.27968E+03   -0.17578E+02 36225   0.108E+02    0.800E+01
DAV:   8    -0.582318914511E+03    0.10358E+02   -0.17234E+02 39660   0.883E+01    0.654E+01
DAV:   9    -0.580126450169E+03    0.21925E+01   -0.38361E+01 38175   0.910E+01    0.583E+01
DAV:  10    -0.577835321121E+03    0.22911E+01   -0.60732E+00 39615   0.249E+01    0.284E+01
DAV:  11    -0.579769740079E+03   -0.19344E+01   -0.56032E+00 39345   0.168E+01    0.157E+01
DAV:  12    -0.578424721268E+03    0.13450E+01   -0.17976E+00 39330   0.179E+01    0.846E+00
DAV:  13    -0.578385260567E+03    0.39461E-01   -0.55889E-01 41040   0.414E+00    0.442E+00
DAV:  14    -0.578317645812E+03    0.67615E-01   -0.17421E-01 39375   0.316E+00    0.234E+00
DAV:  15    -0.578309195555E+03    0.84503E-02   -0.79902E-02 38985   0.178E+00    0.779E-01
DAV:  16    -0.578305978352E+03    0.32172E-02   -0.12429E-02 39720   0.821E-01    0.632E-01
DAV:  17    -0.578306623116E+03   -0.64476E-03   -0.91974E-03 39270   0.544E-01    0.406E-01
DAV:  18    -0.578306182897E+03    0.44022E-03   -0.14201E-03 36885   0.337E-01    0.233E-01
DAV:  19    -0.578306123722E+03    0.59175E-04   -0.12973E-03 39105   0.187E-01    0.135E-01
DAV:  20    -0.578306169138E+03   -0.45415E-04   -0.27600E-04 35430   0.974E-02    0.924E-02
DAV:  21    -0.578306132978E+03    0.36160E-04   -0.33109E-05 19680   0.702E-02    0.401E-02
DAV:  22    -0.578306135330E+03   -0.23527E-05   -0.16775E-04 30675   0.652E-02    0.270E-02
DAV:  23    -0.578306133859E+03    0.14717E-05   -0.90773E-06 15480   0.357E-02
   1 F= -.57830613E+03 E0= -.57830613E+03  d E =-.634939E-64  mag=     6.0000

S15, as DFT relaxed it:
P-1; a 6.546, b 9.687, c 9.919, α 90.0, β 73.2, γ 72.4
Y 2i 0.190 0.580 0.558
Y 2i 0.699 0.073 0.554
V 2i 0.066 0.116 0.195
V 2i 0.926 0.763 0.308
V 2i 0.523 0.616 0.199
V 2i 0.441 0.264 0.314
Cu 2i 0.174 0.458 0.144
Cu 2i 0.781 0.249 0.002
Cu 2i 0.621 0.921 0.106
O 2i 0.952 0.701 0.791
O 2i 0.707 0.379 0.866
O 2i 0.981 0.960 0.646
O 2i 0.809 0.614 0.582
O 2i 0.927 0.828 0.141
O 2i 0.089 0.409 0.705
O 2i 0.241 0.455 0.932
O 2i 0.116 0.757 0.401
O 2i 0.500 0.203 0.770
O 2i 0.142 0.885 0.871
O 2i 0.484 0.467 0.646
O 2i 0.316 0.120 0.582
O 2i 0.495 0.330 0.147
O 2i 0.583 0.903 0.707
O 2i 0.692 0.000 0.929
O 2i 0.630 0.253 0.407
Y has 8 O at 2.28–2.44 Å; V has 4 O at 1.65–1.79 Å; Cu has 4 or 5 O at 1.87–2.10 Å.

The relaxation of S15 on the coarser k-mesh, printed by the script:
step   energy/eV  volume/Å³  force/(eV/Å)  pressure/GPa  cycles
   1  -578.15902    576.191        0.3066        -0.837      23
   2  -578.21488    571.223        0.2095        -0.041      16
   3  -578.23423    571.393        0.0512         0.212      14
   4  -578.23601    572.202        0.0427        -0.233      18
   5  -578.23658     571.38        0.0221         0.137      16

VASP's OSZICAR for S15, on the final 4×3×3 k-mesh:
       N       E                     dE             d eps       ncg     rms          rms(c)
DAV:   1     0.933315744589E+04    0.93332E+04   -0.19556E+05 21990   0.204E+03
DAV:   2     0.121808293021E+04   -0.81151E+04   -0.77934E+04 28500   0.107E+03
DAV:   3    -0.502603731585E+03   -0.17207E+04   -0.15818E+04 37890   0.498E+02
DAV:   4    -0.821818920192E+03   -0.31922E+03   -0.30357E+03 40905   0.295E+02
DAV:   5    -0.865200093980E+03   -0.43381E+02   -0.42310E+02 41025   0.952E+01
DAV:   6    -0.872317796441E+03   -0.71177E+01   -0.69918E+01 41040   0.449E+01    0.106E+02
DAV:   7    -0.592772279714E+03    0.27955E+03   -0.17873E+02 36660   0.108E+02    0.804E+01
DAV:   8    -0.582077477456E+03    0.10695E+02   -0.16827E+02 39675   0.883E+01    0.651E+01
DAV:   9    -0.579901809287E+03    0.21757E+01   -0.37084E+01 38085   0.890E+01    0.582E+01
DAV:  10    -0.577790162484E+03    0.21116E+01   -0.59836E+00 39720   0.238E+01    0.275E+01
DAV:  11    -0.579539481721E+03   -0.17493E+01   -0.52132E+00 39660   0.161E+01    0.151E+01
DAV:  12    -0.578446907780E+03    0.10926E+01   -0.13493E+00 39300   0.148E+01    0.910E+00
DAV:  13    -0.578355143192E+03    0.91765E-01   -0.44972E-01 40755   0.392E+00    0.490E+00
DAV:  14    -0.578243640216E+03    0.11150E+00   -0.21881E-01 39375   0.384E+00    0.213E+00
DAV:  15    -0.578240089735E+03    0.35505E-02   -0.87520E-02 39015   0.183E+00    0.714E-01
DAV:  16    -0.578237428761E+03    0.26610E-02   -0.11792E-02 40350   0.816E-01    0.533E-01
DAV:  17    -0.578237849375E+03   -0.42061E-03   -0.93219E-03 39480   0.503E-01    0.389E-01
DAV:  18    -0.578237486205E+03    0.36317E-03   -0.12768E-03 37755   0.311E-01    0.202E-01
DAV:  19    -0.578237521799E+03   -0.35594E-04   -0.11233E-03 38295   0.148E-01    0.129E-01
DAV:  20    -0.578237554138E+03   -0.32339E-04   -0.18356E-04 35280   0.878E-02    0.999E-02
DAV:  21    -0.578237505447E+03    0.48691E-04   -0.28361E-05 19395   0.900E-02    0.363E-02
DAV:  22    -0.578237511998E+03   -0.65507E-05   -0.22042E-04 31545   0.743E-02    0.299E-02
DAV:  23    -0.578237509501E+03    0.24972E-05   -0.98353E-06 15570   0.368E-02
   1 F= -.57823751E+03 E0= -.57823751E+03  d E =-.200278E-11  mag=     6.0000

S32, as DFT relaxed it:
P-1; a 4.879, b 6.466, c 9.879, α 74.6, β 78.7, γ 71.7
Y 2i 0.343 0.269 0.052
V 2i 0.281 0.656 0.698
V 2i 0.983 0.194 0.804
Cu 2i 0.668 0.043 0.603
Cu 1g 0.000 0.500 0.500
O 2i 0.080 0.189 0.275
O 2i 0.740 0.552 0.368
O 2i 0.559 0.452 0.149
O 2i 0.269 0.927 0.085
O 2i 0.858 0.261 0.633
O 2i 0.691 0.995 0.202
O 2i 0.508 0.193 0.429
O 2i 0.992 0.378 0.902
Y has 8 O at 2.28–2.45 Å; V has 4 O at 1.68–1.81 Å; Cu has 4 O at 1.89–2.09 Å.

The relaxation of S32 on the coarser k-mesh, printed by the script:
step   energy/eV  volume/Å³  force/(eV/Å)  pressure/GPa  cycles
   1  -288.98626    285.048        0.2618        -0.769      22
   2  -289.00155    282.414        0.1582        -0.135      14
   3  -289.01152    282.637        0.0732         0.269      13
   4  -289.01553    283.108        0.0499         1.175      25
   5  -288.86076    289.175        0.5287         -2.71      15
   6  -289.01013    284.313         0.045        -0.645      14
   7  -289.01272    283.956         0.033        -0.445      15
   8  -289.01435     283.03        0.0244        -0.117      15

VASP's OSZICAR for S32, on the final 5×4×3 k-mesh:
       N       E                     dE             d eps       ncg     rms          rms(c)
DAV:   1     0.471319935612E+04    0.47132E+04   -0.98621E+04 17568   0.209E+03
DAV:   2     0.627117278709E+03   -0.40861E+04   -0.39366E+04 22920   0.111E+03
DAV:   3    -0.249064973943E+03   -0.87618E+03   -0.80919E+03 31312   0.523E+02
DAV:   4    -0.409681335429E+03   -0.16062E+03   -0.15305E+03 32624   0.289E+02
DAV:   5    -0.432590147296E+03   -0.22909E+02   -0.22424E+02 32728   0.995E+01
DAV:   6    -0.436551653935E+03   -0.39615E+01   -0.38976E+01 32736   0.458E+01    0.756E+01
DAV:   7    -0.296480891899E+03    0.14007E+03   -0.96007E+01 29464   0.111E+02    0.573E+01
DAV:   8    -0.290854497759E+03    0.56264E+01   -0.90248E+01 31648   0.911E+01    0.463E+01
DAV:   9    -0.289793932846E+03    0.10606E+01   -0.20245E+01 30128   0.918E+01    0.410E+01
DAV:  10    -0.288888551221E+03    0.90538E+00   -0.33735E+00 32160   0.267E+01    0.180E+01
DAV:  11    -0.289460280717E+03   -0.57173E+00   -0.21251E+00 31728   0.108E+01    0.974E+00
DAV:  12    -0.289096034862E+03    0.36425E+00   -0.49515E-01 31472   0.116E+01    0.548E+00
DAV:  13    -0.289041626740E+03    0.54408E-01   -0.17966E-01 32336   0.383E+00    0.280E+00
DAV:  14    -0.289019972935E+03    0.21654E-01   -0.83842E-02 31792   0.265E+00    0.101E+00
DAV:  15    -0.289015837582E+03    0.41354E-02   -0.23650E-02 31888   0.180E+00    0.461E-01
DAV:  16    -0.289015742914E+03    0.94669E-04   -0.66208E-03 31808   0.859E-01    0.345E-01
DAV:  17    -0.289015432960E+03    0.30995E-03   -0.24554E-03 31216   0.916E-01    0.171E-01
DAV:  18    -0.289015413073E+03    0.19887E-04   -0.54796E-04 31800   0.377E-01    0.118E-01
DAV:  19    -0.289015389312E+03    0.23761E-04   -0.28059E-04 29800   0.221E-01    0.578E-02
DAV:  20    -0.289015395724E+03   -0.64112E-05   -0.18353E-05 15376   0.651E-02
   1 F= -.28901540E+03 E0= -.28901540E+03  d E =-.527026E-34  mag=     3.0000
